# Phonons of AlBiCl6 in DFT: Al5Bi2Cl21

Calculated with VASP (r²SCAN+rVV10) and phonopy.

## The displacements

| Run | Atom | Displacement (Å) | Energy above the undisplaced cell (meV) | Restoring force over displacement (eV/Å²) | Electronic steps |
| --- | --- | --- | --- | --- | --- |
| 1 | Al 1 | −0.0075 −0.0087 −0.0164 | 3.17 | 16.347 | 9 |
| 2 | Al 1 | 0.0152 −0.0129 −0.0000 | 3.50 | 16.703 | 11 |
| 3 | Al 1 | −0.0144 −0.0040 0.0133 | 2.87 | 14.253 | 9 |
| 4 | Cl 7 | −0.0075 −0.0087 −0.0164 | 0.45 | 2.625 | 11 |
| 5 | Cl 7 | 0.0152 −0.0129 −0.0000 | 0.23 | 1.791 | 10 |
| 6 | Cl 7 | −0.0144 −0.0040 0.0133 | 1.45 | 5.817 | 11 |
| 7 | Cl 13 | −0.0075 −0.0087 −0.0164 | 2.02 | 8.207 | 11 |
| 8 | Cl 13 | 0.0152 −0.0129 −0.0000 | 1.25 | 6.261 | 11 |
| 9 | Cl 13 | −0.0144 −0.0040 0.0133 | 0.79 | 4.229 | 10 |
| 10 | Cl 19 | −0.0075 −0.0087 −0.0164 | 0.64 | 3.199 | 10 |
| 11 | Cl 19 | 0.0152 −0.0129 −0.0000 | 1.63 | 6.941 | 11 |
| 12 | Cl 19 | −0.0144 −0.0040 0.0133 | 0.79 | 3.406 | 11 |
| 13 | Cl 25 | −0.0075 −0.0087 −0.0164 | 0.34 | 3.782 | 11 |
| 14 | Cl 25 | 0.0152 −0.0129 −0.0000 | 1.37 | 4.896 | 10 |
| 15 | Cl 25 | −0.0144 −0.0040 0.0133 | 2.43 | 12.579 | 10 |
| 16 | Cl 31 | −0.0075 −0.0087 −0.0164 | 1.58 | 9.019 | 10 |
| 17 | Cl 31 | 0.0152 −0.0129 −0.0000 | 1.39 | 6.060 | 10 |
| 18 | Cl 31 | −0.0144 −0.0040 0.0133 | 0.72 | 2.174 | 9 |
| 19 | Cl 37 | −0.0075 −0.0087 −0.0164 | 0.65 | 4.845 | 10 |
| 20 | Cl 37 | 0.0152 −0.0129 −0.0000 | 1.29 | 6.403 | 10 |
| 21 | Cl 37 | −0.0144 −0.0040 0.0133 | 0.94 | 3.418 | 10 |
| 22 | Bi 43 | −0.0075 −0.0087 −0.0164 | 1.40 | 7.391 | 11 |
| 23 | Bi 43 | 0.0152 −0.0129 −0.0000 | 1.50 | 7.056 | 11 |
| 24 | Bi 43 | −0.0144 −0.0040 0.0133 | 1.90 | 9.659 | 11 |
| 25 | Al 1 | 0.0075 0.0087 0.0164 | 3.42 | 16.383 | 11 |
| 26 | Al 1 | −0.0152 0.0129 0.0000 | 3.21 | 16.664 | 10 |
| 27 | Al 1 | 0.0144 0.0040 −0.0133 | 3.09 | 15.340 | 9 |
| 28 | Cl 7 | 0.0075 0.0087 0.0164 | 0.64 | 2.644 | 11 |
| 29 | Cl 7 | −0.0152 0.0129 0.0000 | 0.53 | 1.843 | 10 |
| 30 | Cl 7 | 0.0144 0.0040 −0.0133 | 0.87 | 5.642 | 10 |
| 31 | Cl 13 | 0.0075 0.0087 0.0164 | 1.39 | 8.627 | 11 |
| 32 | Cl 13 | −0.0152 0.0129 0.0000 | 1.26 | 6.136 | 10 |
| 33 | Cl 13 | 0.0144 0.0040 −0.0133 | 0.93 | 4.193 | 10 |
| 34 | Cl 19 | 0.0075 0.0087 0.0164 | 0.69 | 3.273 | 10 |
| 35 | Cl 19 | −0.0152 0.0129 0.0000 | 1.24 | 7.202 | 10 |
| 36 | Cl 19 | 0.0144 0.0040 −0.0133 | 0.61 | 3.376 | 10 |
| 37 | Cl 25 | 0.0075 0.0087 0.0164 | 1.19 | 3.692 | 10 |
| 38 | Cl 25 | −0.0152 0.0129 0.0000 | 0.63 | 4.889 | 9 |
| 39 | Cl 25 | 0.0144 0.0040 −0.0133 | 2.44 | 11.635 | 10 |
| 40 | Cl 31 | 0.0075 0.0087 0.0164 | 1.98 | 8.614 | 10 |
| 41 | Cl 31 | −0.0152 0.0129 0.0000 | 1.06 | 6.051 | 11 |
| 42 | Cl 31 | 0.0144 0.0040 −0.0133 | 0.18 | 2.144 | 10 |
| 43 | Cl 37 | 0.0075 0.0087 0.0164 | 1.27 | 4.623 | 11 |
| 44 | Cl 37 | −0.0152 0.0129 0.0000 | 1.36 | 6.688 | 12 |
| 45 | Cl 37 | 0.0144 0.0040 −0.0133 | 0.45 | 3.384 | 10 |
| 46 | Bi 43 | 0.0075 0.0087 0.0164 | 1.56 | 7.203 | 11 |
| 47 | Bi 43 | −0.0152 0.0129 0.0000 | 1.31 | 6.821 | 10 |
| 48 | Bi 43 | 0.0144 0.0040 −0.0133 | 2.06 | 9.942 | 11 |

## The run that the report quotes

```
DAV:   5    -0.666554810052E+03   -0.19015E-03   -0.15182E-03   704   0.951E-02    0.319E-01
DAV:   6    -0.666554973023E+03   -0.16297E-03   -0.31376E-04   736   0.506E-02    0.174E-01
DAV:   7    -0.666555136682E+03   -0.16366E-03   -0.13462E-04   568   0.292E-02    0.357E-02
DAV:   8    -0.666555111211E+03    0.25471E-04   -0.99616E-06   616   0.138E-02    0.257E-02
DAV:   9    -0.666555115869E+03   -0.46584E-05   -0.15593E-05   536   0.925E-03    0.644E-03
DAV:  10    -0.666555118948E+03   -0.30790E-05   -0.25657E-06   320   0.643E-03    0.423E-03
DAV:  11    -0.666555118830E+03    0.11879E-06   -0.73346E-07   280   0.562E-03
   1 F= -.66655512E+03 E0= -.66655512E+03  d E =-.291226E-32
```

```
  FREE ENERGIE OF THE ION-ELECTRON SYSTEM (eV)
  ---------------------------------------------------
  free  energy   TOTEN  =      -666.55511883 eV

  energy  without entropy=     -666.55511883  energy(sigma->0) =     -666.55511883
 POSITION                                       TOTAL-FORCE (eV/Angst)
 -----------------------------------------------------------------------------------
     -8.59502     -5.20231      1.40050        -0.132227     -0.118481     -0.283832
     -1.39370     -5.25781      1.37479        -0.008294      0.004218     -0.007054
      1.92044     -9.82685     -7.16136        -0.006990      0.001490     -0.006196
      3.92898     -9.05223     -1.36516         0.007036     -0.004333      0.004076
     -6.59397     -4.43639      7.18032         0.011286      0.004046      0.010625
     -3.27983     -9.00543     -1.35583         0.008281     -0.007028      0.002853
     -0.69558     -2.87508     -3.04578         0.012306      0.004033     -0.011332
     -2.74208     -5.46106      5.49519         0.009586     -0.000294     -0.010998
      0.57206    -10.03010     -3.04096         0.011966      0.004743     -0.011640
     -3.97794    -11.38816      3.06474        -0.008060      0.003729      0.011529
     -5.24558     -4.23314      3.05992        -0.014636     -0.006835      0.011538
     -1.93145     -8.80218     -5.47623        -0.009112      0.001320      0.009437
     -2.02256    -12.64703      0.41604         0.141025      0.032000      0.084574
     -3.29020     -5.49201      0.41122         0.004210      0.006176      0.013728
      3.91861     -5.53881      0.40190         0.003369      0.006061      0.012593
     -2.65097     -1.61621     -0.39708        -0.003689     -0.006059     -0.013032
     -8.59214     -8.72442     -0.38294        -0.005327     -0.009675     -0.013473
     -1.38333     -8.77123     -0.39226        -0.002472     -0.004376     -0.010943
     -8.07724     -6.80386      2.69156         0.023373     -0.026210      0.044506
     -0.86843     -6.85066      2.68224        -0.001772      0.008567     -0.002779
      2.44571    -11.41971     -5.85392        -0.002697      0.009977     -0.004304
      3.40371     -7.45938     -2.67260         0.002319     -0.009812      0.004032
     -7.11924     -2.84353      5.87288         0.000598     -0.012472      0.002005
     -3.80510     -7.41258     -2.66328         0.002766     -0.009565      0.004451
      0.03107     -5.19047     -0.25745        -0.019766      0.003055     -0.019593
     -5.91009    -12.29869     -0.24331        -0.021173      0.003353     -0.020947
     -7.17774     -5.14367     -0.24812        -0.054838      0.006766      0.031453
     -4.70460     -9.07277      0.27641         0.021225     -0.002549      0.024195
      2.50421     -9.11957      0.26708         0.019975     -0.002121      0.020681
      1.23657     -1.96455      0.26227         0.019904     -0.004962      0.020888
     -0.15037    -10.56297      2.50186         0.019725      0.140538      0.071431
     -1.41801     -3.40795      2.49704        -0.001625      0.012035     -0.017135
      1.89613     -7.97699     -6.03911        -0.001229      0.013717     -0.016256
     -4.52316     -3.70027     -2.48290         0.003009     -0.012731      0.016950
     -6.56966     -6.28625      6.05807         0.001938     -0.015640      0.015127
     -3.25552    -10.85529     -2.47808         0.000267     -0.010071      0.016507
     -2.01421     -9.13801      5.07833         0.002751     -0.003688     -0.020303
     -7.17652     -6.50524     -3.45331         0.002274     -0.004478     -0.023120
      0.03229     -6.55204     -3.46264         0.000959     -0.001252     -0.018085
     -2.65932     -5.12522     -5.05937         0.000413      0.001874      0.019810
     -4.70582     -7.71120      3.48160         0.003870     -0.002166      0.012459
      2.50299     -7.75800      3.47227        -0.000760     -0.000335      0.010049
     -1.86100     -4.95526     -2.48537        -0.010781     -0.005064     -0.002182
     -3.90750     -7.54123      6.05560        -0.006504      0.001722      0.004974
     -0.59336    -12.11028     -2.48055        -0.007660     -0.005741      0.032140
     -2.81253     -9.30798      2.50433        -0.024199      0.007751     -0.000729
     -4.08017     -2.15296      2.49951         0.010036      0.010125      0.004542
     -0.76603     -6.72201     -6.03664        -0.000657     -0.001361     -0.003218
 -----------------------------------------------------------------------------------
    total drift:                               -0.000194      0.000495      0.000260
```

## Frequencies at the wave vectors that the supercell holds, in THz

(−0.333, −0.333, −0.333): 0.89 1.01 1.11 1.17 1.31 1.46 1.62 1.76 1.90 2.00 2.11 2.29 2.42 2.51 2.57 2.72 2.78 2.84 3.04 3.14 3.36 3.54 3.68 3.99 4.09 4.20 4.71 4.86 5.20 5.23 5.37 5.43 5.76 5.80 6.22 6.57 7.10 7.41 9.43 9.62 10.34 10.37 13.98 14.06 14.37 14.51 15.45 15.82

Further known sources of error: the phonons' missing dipole–dipole term.
